# Phonons of RbCaCl3 in DFT: Rb3SrCaCdCl9

Calculated with VASP (r²SCAN+rVV10) and phonopy.

## The displacements

| Run | Atom | Displacement (Å) | Energy above the undisplaced cell (meV) | Restoring force over displacement (eV/Å²) | Electronic steps |
| --- | --- | --- | --- | --- | --- |
| 1 | Cl 1 | −0.0143 0.0000 −0.0139 | 1.28 | 6.358 | 22 |
| 2 | Cl 1 | 0.0143 0.0000 −0.0139 | 0.54 | 1.416 | 20 |
| 3 | Cl 1 | 0.0000 −0.0200 0.0000 | 0.15 | 1.327 | 20 |
| 4 | Cl 17 | −0.0101 −0.0142 −0.0098 | 0.53 | 3.935 | 19 |
| 5 | Cl 17 | 0.0143 0.0000 −0.0139 | 0.11 | 1.724 | 28 |
| 6 | Ca 25 | −0.0143 0.0000 −0.0139 | 1.23 | 6.010 | 23 |
| 7 | Ca 25 | 0.0143 0.0000 −0.0139 | 1.22 | 5.942 | 21 |
| 8 | Ca 25 | 0.0000 −0.0200 0.0000 | 1.31 | 6.409 | 22 |
| 9 | Rb 33 | −0.0101 −0.0142 −0.0098 | 0.36 | 1.800 | 42 |
| 10 | Rb 33 | 0.0143 0.0000 −0.0139 | 0.24 | 1.288 | 20 |
| 11 | Cl 1 | 0.0143 0.0000 0.0139 | 1.30 | 6.251 | 21 |
| 12 | Cl 1 | −0.0143 0.0000 0.0139 | 0.05 | 1.404 | 24 |
| 13 | Cl 1 | 0.0000 0.0200 0.0000 | 0.45 | 1.373 | 21 |
| 14 | Cl 17 | 0.0101 0.0142 0.0098 | 1.11 | 3.987 | 22 |
| 15 | Cl 17 | −0.0143 0.0000 0.0139 | 0.54 | 1.553 | 24 |
| 16 | Rb 33 | 0.0101 0.0142 0.0098 | 0.40 | 1.755 | 40 |
| 17 | Rb 33 | −0.0143 0.0000 0.0139 | 0.27 | 1.258 | 19 |
| 18 | Ca 25 | 0.0143 0.0000 0.0139 | 1.23 | 6.061 | 21 |
| 19 | Ca 25 | −0.0143 0.0000 0.0139 | 1.21 | 5.926 | 19 |
| 20 | Ca 25 | 0.0000 0.0200 0.0000 | 1.31 | 6.427 | 21 |

## The run that the report quotes

```
DAV:  15    -0.463075506168E+03    0.62386E-05   -0.27100E-05   528   0.128E-02    0.963E-01
DAV:  16    -0.463075526771E+03   -0.20603E-04   -0.15094E-04   544   0.249E-02    0.398E-01
DAV:  17    -0.463075562009E+03   -0.35238E-04   -0.84128E-05   608   0.205E-02    0.659E-01
DAV:  18    -0.463075570223E+03   -0.82143E-05   -0.95775E-06   368   0.912E-03    0.587E-01
DAV:  19    -0.463075581075E+03   -0.10851E-04   -0.94152E-06   416   0.103E-02    0.501E-01
DAV:  20    -0.463075579558E+03    0.15169E-05   -0.13161E-06   272   0.802E-03    0.465E-01
DAV:  21    -0.463075578935E+03    0.62262E-06   -0.70493E-07   256   0.534E-03
   1 F= -.46307558E+03 E0= -.46307558E+03  d E =-.803955E-24
```

```
  FREE ENERGIE OF THE ION-ELECTRON SYSTEM (eV)
  ---------------------------------------------------
  free  energy   TOTEN  =      -463.07557894 eV

  energy  without entropy=     -463.07557894  energy(sigma->0) =     -463.07557894
 POSITION                                       TOTAL-FORCE (eV/Angst)
 -----------------------------------------------------------------------------------
      1.54551     -0.40102     -8.83477        -0.012424     -0.002554      0.004276
     -6.01430     -0.40102     -8.83477        -0.009871     -0.006978      0.008831
      2.23439     -5.68671    -12.50946         0.009448     -0.012003      0.009378
      2.23439     -5.68671     -5.16007         0.009799     -0.008923      0.008632
      2.23439    -10.17034    -12.50946         0.014187      0.012740      0.005995
      2.23439    -10.17034     -5.16007         0.010108      0.008876      0.008759
     -1.54551     -5.68671     -5.86402         0.009730     -0.008747     -0.008847
      6.01430     -5.68671     -5.86402         0.009680     -0.011950     -0.007934
     -1.54551    -10.17034     -5.86402         0.009365      0.008660     -0.008452
      6.01430    -10.17034     -5.86402         0.007129      0.012806     -0.012822
     -2.23439     -4.88466     -2.18933        -0.009673      0.006755     -0.008671
     -2.23439     -4.88466     -9.53872        -0.009918      0.003827     -0.008052
     -2.23439     -0.40102     -2.18933        -0.009241     -0.006902     -0.008458
     -2.23439     -0.40102     -9.53872        -0.004925     -0.002980     -0.011357
      1.54551     -4.88466     -8.83477        -0.009406      0.003855      0.009381
     -6.01430     -4.88466     -8.83477        -0.009481      0.006963      0.008515
      3.68770     -7.92853     -7.88455        -0.006764      0.000023     -0.024097
     -3.87211     -7.92853     -7.88455        -0.006106      0.000091     -0.024071
      0.09221     -2.64284    -11.55924         0.005148      0.040079     -0.013647
      0.09221     -2.64284     -4.20985         0.006402     -0.000089     -0.023694
     -3.68770     -2.64284     -6.81424         0.006646      0.000210      0.023546
      3.87211     -2.64284     -6.81424         0.005966     -0.000082      0.023298
     -0.09221     -7.92853     -3.13954        -0.006380     -0.000016      0.024135
     -0.09221     -7.92853    -10.48894        -0.007865      0.045184      0.035223
     -0.00000    -10.55137    -11.02409         0.004309     -0.128547      0.000791
      0.00000      0.00000     -3.67470        -0.000139     -0.001383      0.000906
     -3.77990     -5.28568     -7.34939        -0.000115      0.002066     -0.000281
      3.77990     -5.28568     -7.34939        -0.000050      0.001676      0.000085
     -3.77990      0.00000     -7.34939         0.002135     -0.000697     -0.003630
      3.77990      0.00000     -7.34939        -0.003677     -0.001137     -0.002200
     -0.00000     -5.28568    -11.02409         0.000980      0.029565     -0.005595
      0.00000     -5.28568     -3.67470         0.000120      0.001114      0.000268
     -3.35993     -7.92853     -3.78358         0.001084      0.000371     -0.001543
     -3.35993     -7.92853    -11.13297        -0.007378      0.001634     -0.002237
      7.13983     -2.64284     -7.45828         0.001614      0.000059      0.003172
     -0.41998     -2.64284     -7.45828         0.001079      0.001318     -0.005499
      3.35993     -2.64284    -10.91521        -0.004995      0.001351      0.000889
      3.35993     -2.64284     -3.56582         0.003346      0.000950      0.001700
     -7.13983     -7.92853     -7.24051        -0.000100      0.001686     -0.002862
      0.41998     -7.92853     -7.24051         0.000234      0.001127      0.006166
 -----------------------------------------------------------------------------------
    total drift:                               -0.001493      0.000577      0.001449
```

## Frequencies at the wave vectors that the supercell holds, in THz

(0.500, 0.500, 0.000): 0.79 0.79 1.14 1.14 1.44 1.44 1.44 1.44 1.47 1.47 1.60 1.60 1.94 1.94 2.31 2.31 2.33 2.33 2.44 2.44 2.55 2.55 2.63 2.63 2.76 2.76 2.96 2.96 3.19 3.19 3.40 3.40 3.57 3.57 3.62 3.62 3.64 3.64 3.72 3.72 4.21 4.21 6.28 6.28 6.93 6.93 7.06 7.06 7.22 7.22 7.31 7.31 7.73 7.73 7.74 7.74 7.75 7.75 8.03 8.03
